# A search for the voltage window for S13: RbCu2BO3

Its self-consistent runs, the preliminary ones and those for corrections included. Energies and band edges depend on the cutoff and k-points, and different programs and functionals share no zero
| Program | Functional | Cutoff (eV) | Cell | Å³/atom | k-points | Energy (eV) | Pressure (GPa) | Largest force (eV/Å) |
| --- | --- | --- | --- | --- | --- | --- | --- | --- |
| VASP | r2scan+rvv10 (spin) | 500 | Cu2O2 | 10.677 | 42 | −35.73753 |  | 0.0055 |
| VASP | r2scan+rvv10 (spin) | 600 | Cu2O2 | 10.638 | 57 | −35.72753 | −0.045 | 0.0028 |
| VASP | r2scan+rvv10 | 500 | Cu2O2 | 10.638 | 86 | −35.61277 |  | 0.0047 |
| VASP | r2scan+rvv10 (spin) | 500 | Cu2O2 | 10.638 | 86 | −35.73979 |  | 0.0046 |
| VASP | r2scan+rvv10 (spin) | 500 | Cu2O2 | 10.638 | 86 | −35.78829 |  | 0.0045 |
| VASP | r2scan+rvv10 (spin) | 500 | Cu4O4 | 10.638 | 48 | −71.57900 |  | 0.0021 |
| VASP | r2scan+rvv10 (spin) | 500 | Cu4O4 | 10.638 | 48 | −71.57279 |  | 0.0023 |
| VASP | r2scan+rvv10 (spin) | 500 | Cu4O4 | 10.638 | 50 | −71.60524 |  | 0.1669 |
| VASP | r2scan+rvv10 (spin) | 500 | Cu2O2 | 10.638 | 95 | −35.73916 |  | 0.0037 |
| VASP | r2scan+rvv10 (spin) | 500 | Cu8O8 | 10.638 | 24 | −143.19533 |  | 0.0030 |
| VASP | r2scan+rvv10 (spin) | 500 | Cu4O4 | 10.638 | 44 | −71.63940 |  | 0.0031 |
| VASP | r2scan+rvv10 (spin) | 500 | Cu2O2 | 10.638 | 88 | −35.73870 |  | 0.0046 |
| VASP | r2scan+rvv10 (spin) | 600 | Cu4O4 | 10.655 | 21 | −71.61344 | 0.155 | 0.0060 |
| VASP | r2scan+rvv10 | 600 | Cu2O2 | 10.624 | 57 | −35.60778 | −0.083 | 0.0118 |
| VASP | r2scan+rvv10 (spin) | 600 | Cu4O4 | 10.655 | 58 | −71.61342 | −0.013 | 0.0072 |
| VASP | r2scan+rvv10 | 600 | Cu2O2 | 10.624 | 694 | −35.60685 | −0.086 | 0.0123 |
| VASP | r2scan+rvv10 (spin) | 500 | Rb6B6O12 | 16.156 | 6 | −267.52810 |  | 0.0870 |
| VASP | r2scan+rvv10 | 600 | Rb6B6O12 | 15.661 | 4 | −267.56928 | 0.025 | 0.0050 |
| VASP | r2scan+rvv10 | 600 | Rb6B6O12 | 15.661 | 13 | −267.57117 | 0.015 | 0.0049 |
| VASP | r2scan+rvv10 (spin) | 500 | Rb4Li8B4O12 | 12.072 | 8 | −260.20959 |  | 0.0810 |
| VASP | r2scan+rvv10 | 600 | Rb4Li8B4O12 | 11.953 | 5 | −260.27055 | −0.038 | 0.0191 |
| VASP | r2scan+rvv10 | 600 | Rb4Li8B4O12 | 11.953 | 20 | −260.26822 | −0.104 | 0.0185 |
| VASP | r2scan+rvv10 (spin) | 500 | Li8Cu16O16 | 10.027 | 6 | −338.81864 |  | 0.2960 |
| VASP | r2scan+rvv10 (spin) | 600 | Li8Cu16O16 | 9.850 | 6 | −338.83561 | 0.071 | 0.0085 |
| VASP | r2scan+rvv10 (spin) | 600 | Li8Cu16O16 | 9.850 | 15 | −338.83834 | 0.132 | 0.0087 |
| VASP | r2scan+rvv10 | 500 | Li8Cu16O16 | 9.850 | 9 | −336.47916 |  | 0.1427 |
| VASP | r2scan+rvv10 (spin) | 500 | Li8Cu16O16 | 9.850 | 9 | −338.90322 |  | 0.0258 |
| VASP | r2scan+rvv10 (spin) | 500 | Li8Cu16O16 | 9.850 | 13 | −338.76636 |  | 0.0249 |
| VASP | r2scan+rvv10 (spin) | 500 | Li8Cu16O16 | 9.850 | 9 | −338.90938 |  | 0.0257 |
| VASP | r2scan+rvv10 (spin) | 500 | Li8Cu16O16 | 9.850 | 13 | −338.75503 |  | 0.0248 |
| VASP | r2scan+rvv10 (spin) | 500 | Li8Cu16O16 | 9.850 | 9 | −338.91670 |  | 0.0262 |
| VASP | r2scan+rvv10 (spin) | 600 | Li8Cu16O16 | 9.850 | 15 | −338.85168 | 0.089 | 0.0105 |

Further known sources of error: the slab's atoms that were held still.
